# A search for the first reaction for S1: GdTlSnS4

Its self-consistent runs, the preliminary ones and those for corrections included. Energies and band edges depend on the cutoff and k-points, and different programs and functionals share no zero
| Program | Functional | Cutoff (eV) | Cell | Å³/atom | k-points | Energy (eV) | Pressure (GPa) | Largest force (eV/Å) |
| --- | --- | --- | --- | --- | --- | --- | --- | --- |
| VASP | r2scan+rvv10 (spin) | 500 | Sn1S2 | 24.405 | 12 | −41.48978 |  | 0.0023 |
| VASP | r2scan+rvv10 | 600 | Sn1S2 | 23.222 | 12 | −41.50571 | −0.036 | 0.0010 |
| VASP | r2scan+rvv10 | 600 | Sn1S2 | 23.222 | 40 | −41.52366 | −0.042 | 0.0206 |
| VASP | r2scan+rvv10 (spin) | 500 | Gd1Tl1S2 | 26.816 | 8 | −115.31315 |  | 0.0099 |
| VASP | r2scan+rvv10 (spin) | 600 | Gd1Tl1S2 | 26.364 | 8 | −115.31267 | 0.009 | 0.0003 |
| VASP | r2scan+rvv10 (spin) | 500 | Gd2Tl2S4 | 26.364 | 13 | −230.63573 |  | 0.0075 |
| VASP | r2scan+rvv10 (spin) | 500 | Gd1Tl1S2 | 26.364 | 10 | −115.31484 |  | 0.0019 |
| VASP | r2scan+rvv10 (spin) | 500 | Gd1Tl1S2 | 26.364 | 8 | −115.31919 |  | 0.0108 |
| VASP | r2scan+rvv10 (spin) | 500 | Gd2Tl2S4 | 26.364 | 5 | −230.63756 |  | 0.0075 |
| VASP | r2scan+rvv10 (spin) | 500 | Gd1Tl1S2 | 26.364 | 10 | −115.31837 |  | 0.0066 |
| VASP | r2scan+rvv10 (spin) | 500 | Gd2Tl2S4 | 26.364 | 21 | −230.63597 |  | 0.0062 |
| VASP | r2scan+rvv10 (spin) | 500 | Gd1Tl1S2 | 26.364 | 20 | −115.31458 |  | 0.0015 |
| VASP | r2scan+rvv10 (spin) | 600 | Gd1Tl1S2 | 26.364 | 32 | −115.33182 | −0.057 | 0.0052 |
| VASP | r2scan+rvv10 (spin) | 500 | Sr4Ti3O10 | 12.629 | 6 | −239.85817 |  | 0.1209 |
| VASP | r2scan+rvv10 | 600 | Sr4Ti3O10 | 12.515 | 6 | −239.90950 | 0.062 | 0.0110 |
| VASP | r2scan+rvv10 | 600 | Sr4Ti3O10 | 12.515 | 21 | −239.91452 | 0.030 | 0.0131 |
| VASP | r2scan+rvv10 (spin) | 500 | Sr3Ti6O15 | 12.207 | 9 | −317.57093 |  | 0.1119 |
| VASP | r2scan+rvv10 | 600 | Sr3Ti6O15 | 12.085 | 6 | −317.65972 | 0.056 | 0.0210 |
| VASP | r2scan+rvv10 | 600 | Sr3Ti6O15 | 12.085 | 29 | −317.66155 | 0.043 | 0.0216 |
| VASP | r2scan+rvv10 (spin) | 500 | Sr2Ti2O6 | 11.924 | 12 | −138.81966 |  | 0.0113 |
| VASP | r2scan+rvv10 | 600 | Sr2Ti2O6 | 11.824 | 6 | −138.82497 | 0.016 | 0.0024 |
| VASP | r2scan+rvv10 | 600 | Sr2Ti2O6 | 11.824 | 27 | −138.84486 | −0.047 | 0.0079 |
| VASP | r2scan+rvv10 (spin) | 500 | Sr1Ti1O3 | 11.953 | 10 | −69.40312 |  | 0.0000 |
| VASP | r2scan+rvv10 | 600 | Sr1Ti1O3 | 11.838 | 8 | −69.41025 | 0.042 | 0.0000 |
| VASP | r2scan+rvv10 | 600 | Sr1Ti1O3 | 11.838 | 28 | −69.42068 | −0.004 | 0.0000 |
| VASP | r2scan+rvv10 (spin) | 500 | Sr4Ti4O12 | 11.917 | 10 | −277.63414 |  | 0.0083 |
| VASP | r2scan+rvv10 | 600 | Sr4Ti4O12 | 11.824 | 8 | −277.65443 | 0.029 | 0.0086 |
| VASP | r2scan+rvv10 | 600 | Sr4Ti4O12 | 11.824 | 26 | −277.68854 | 0.001 | 0.0086 |
| VASP | r2scan+rvv10 (spin) | 500 | Gd2S1O2 | 17.161 | 12 | −117.27811 |  | 0.0342 |
| VASP | r2scan+rvv10 (spin) | 600 | Gd2S1O2 | 16.973 | 9 | −117.29474 | 0.182 | 0.0055 |
| VASP | r2scan+rvv10 (spin) | 500 | Gd2S1O2 | 16.973 | 12 | −117.29298 |  | 0.0116 |
| VASP | r2scan+rvv10 (spin) | 500 | Gd2S1O2 | 16.973 | 12 | −117.28255 |  | 0.0050 |
| VASP | r2scan+rvv10 (spin) | 500 | Gd4S2O4 | 16.973 | 13 | −234.58802 |  | 0.0130 |
| VASP | r2scan+rvv10 (spin) | 500 | Gd2S1O2 | 16.973 | 14 | −117.28177 |  | 0.0051 |
| VASP | r2scan+rvv10 (spin) | 500 | Gd4S2O4 | 16.973 | 7 | −234.57309 |  | 0.0064 |
| VASP | r2scan+rvv10 (spin) | 500 | Gd4S2O4 | 16.973 | 13 | −234.58100 |  | 0.0102 |
| VASP | r2scan+rvv10 (spin) | 500 | Gd4S2O4 | 16.973 | 16 | −234.57485 |  | 0.0160 |
| VASP | r2scan+rvv10 (spin) | 600 | Gd2S1O2 | 16.973 | 38 | −117.31065 | −0.018 | 0.0072 |
| VASP | r2scan+rvv10 (spin) | 500 | Sr4Sn4S12 | 23.037 | 6 | −296.08454 |  | 0.0998 |
| VASP | r2scan+rvv10 | 600 | Sr4Sn4S12 | 22.616 | 5 | −296.13351 | −0.003 | 0.0066 |
| VASP | r2scan+rvv10 | 600 | Sr4Sn4S12 | 22.616 | 16 | −296.15130 | 0.080 | 0.0223 |
| VASP | r2scan+rvv10 (spin) | 500 | Tl8Sn4S12 | 26.980 | 5 | −624.44091 |  | 0.1107 |
| VASP | r2scan+rvv10 | 600 | Tl8Sn4S12 | 26.089 | 4 | −624.52398 | 0.062 | 0.0196 |
| VASP | r2scan+rvv10 | 600 | Tl8Sn4S12 | 26.089 | 15 | −624.54278 | 0.093 | 0.0226 |
| VASP | r2scan+rvv10 (spin) | 500 | Gd2Ti2S2O5 | 15.242 | 6 | −190.22307 |  | 0.1333 |
| VASP | r2scan+rvv10 (spin) | 600 | Gd2Ti2S2O5 | 14.969 | 6 | −190.29518 | 0.028 | 0.0168 |
| VASP | r2scan+rvv10 (spin) | 500 | Gd2Ti2S2O5 | 14.969 | 6 | −190.24703 |  | 0.0112 |
| VASP | r2scan+rvv10 (spin) | 500 | Gd2Ti2S2O5 | 14.969 | 6 | −190.24984 |  | 0.0114 |
| VASP | r2scan+rvv10 (spin) | 500 | Gd4Ti4S4O10 | 14.969 | 12 | −380.51592 |  | 0.0111 |
| VASP | r2scan+rvv10 (spin) | 500 | Gd2Ti2S2O5 | 14.969 | 14 | −190.25303 |  | 0.0155 |
| VASP | r2scan+rvv10 (spin) | 500 | Gd4Ti4S4O10 | 14.969 | 13 | −380.51611 |  | 0.0136 |
| VASP | r2scan+rvv10 (spin) | 600 | Gd2Ti2S2O5 | 14.969 | 21 | −190.29928 | −0.001 | 0.0095 |
